# The removal of one atom for F1-1: Na4SrTe2F2

Its self-consistent runs, the preliminary ones and those for corrections included. Energies and band edges depend on the cutoff and k-points, and different programs and functionals share no zero
| Program | Functional | Cutoff (eV) | Cell | Å³/atom | k-points | Energy (eV) | Pressure (GPa) | Largest force (eV/Å) |
| --- | --- | --- | --- | --- | --- | --- | --- | --- |
| VASP | r2scan+rvv10 | 600 | Na7Sr2Te4F4 | 23.191 | 6 | −210.32787 | −0.137 | 0.1403 |
| VASP | r2scan+rvv10 (spin) | 600 | Na7Sr2Te4F4 | 23.191 | 6 | −210.33439 | −0.131 | 0.1151 |
| VASP | r2scan+rvv10 (spin) | 600 | Na7Sr2Te4F4 | 23.191 | 6 | −210.33226 | −0.128 | 0.1250 |
| VASP | r2scan+rvv10 (spin) | 600 | Na7Sr2Te4F4 | 23.172 | 6 | −210.46248 | 0.019 | 0.0214 |
| VASP | r2scan+rvv10 | 600 | Na7Sr2Te4F4 | 23.192 | 6 | −210.11673 | −0.142 | 0.1328 |
| VASP | r2scan+rvv10 (spin) | 600 | Na7Sr2Te4F4 | 23.192 | 6 | −210.13586 | −0.138 | 0.1366 |
| VASP | r2scan+rvv10 (spin) | 600 | Na7Sr2Te4F4 | 23.192 | 6 | −210.13586 | −0.139 | 0.1366 |
| VASP | r2scan+rvv10 (spin) | 600 | Na7Sr2Te4F4 | 23.258 | 6 | −210.26960 | −0.035 | 0.0165 |
| VASP | r2scan+rvv10 (spin) | 600 | Na7Sr2Te4F4 | 23.180 | 6 | −210.46262 | −0.021 | 0.0083 |
| VASP | r2scan+rvv10 (spin) | 600 | Na7Sr2Te4F4 | 23.198 | 6 | −210.46266 | −0.024 | 0.0186 |
| VASP | r2scan+rvv10 (spin) | 600 | Na7Sr2Te4F4 | 23.197 | 6 | −210.46253 | −0.025 | 0.0194 |
| VASP | r2scan+rvv10 (spin) | 600 | Na7Sr2Te4F4 | 23.184 | 6 | −210.46272 | −0.006 | 0.0020 |
| VASP | r2scan+rvv10 (spin) | 600 | Na7Sr2Te4F4 | 23.184 | 13 | −210.41846 | 0.066 | 0.1410 |
| VASP | r2scan+rvv10 | 600 | Na8Sr2Te4F4 | 21.963 | 6 | −216.26096 | 0.006 | 0.0009 |
| VASP | r2scan+rvv10 | 600 | Na8Sr2Te4F4 | 21.963 | 12 | −216.26678 | 0.049 | 0.0016 |
| VASP | r2scan+rvv10 (spin) | 600 | Na8Sr2Te4F4 | 21.958 | 6 | −216.26009 | −0.002 | 0.0140 |
| VASP | r2scan+rvv10 (spin) | 600 | Na8Sr2Te4F4 | 21.954 | 6 | −216.26004 | −0.018 | 0.0148 |
| VASP | r2scan+rvv10 | 600 | Na8Sr2Te4F4 | 21.958 | 13 | −216.26584 | 0.055 | 0.0140 |
